# A search for the voltage window for F1-3: KTlV6Ag2Au2O18

Its self-consistent runs, the preliminary ones and those for corrections included. Energies and band edges depend on the cutoff and k-points, and different programs and functionals share no zero
| Program | Functional | Cutoff (eV) | Cell | Å³/atom | k-points | Energy (eV) | Pressure (GPa) | Largest force (eV/Å) |
| --- | --- | --- | --- | --- | --- | --- | --- | --- |
| VASP | r2scan+rvv10 (spin) | 500 | V4Ag4O12 | 12.446 | 9 | −245.12020 |  | 0.6026 |
| VASP | r2scan+rvv10 | 600 | V4Ag4O12 | 12.219 | 6 | −245.32517 | 0.113 | 0.0367 |
| VASP | r2scan+rvv10 | 600 | V4Ag4O12 | 12.219 | 33 | −245.32149 | 0.076 | 0.0368 |
| VASP | r2scan+rvv10 (spin) | 500 | Tl1Au3O6 | 14.588 | 14 | −239.27784 |  | 0.0894 |
| VASP | r2scan+rvv10 | 600 | Tl1Au3O6 | 14.120 | 10 | −239.34087 | −0.021 | 0.0240 |
| VASP | r2scan+rvv10 | 600 | Tl1Au3O6 | 14.120 | 12 | −239.34128 | 0.013 | 0.0030 |
| VASP | r2scan+rvv10 | 600 | Tl1Au3O6 | 14.120 | 46 | −239.34119 | −0.006 | 0.0047 |
| VASP | r2scan+rvv10 (spin) | 500 | K2V6O16 | 13.277 | 9 | −264.77650 |  | 0.9135 |
| VASP | r2scan+rvv10 | 600 | K2V6O16 | 12.805 | 6 | −264.98986 | −0.009 | 0.0389 |
| VASP | r2scan+rvv10 | 600 | K2V6O16 | 12.805 | 26 | −264.98995 | −0.016 | 0.0389 |
| VASP | r2scan+rvv10 (spin) | 500 | K3V5O14 | 14.844 | 8 | −240.78614 |  | 0.8259 |
| VASP | r2scan+rvv10 | 600 | K3V5O14 | 14.301 | 6 | −240.95703 | −0.049 | 0.0113 |
| VASP | r2scan+rvv10 | 600 | K3V5O14 | 14.301 | 16 | −240.95821 | −0.032 | 0.0108 |
| VASP | r2scan+rvv10 (spin) | 500 | V5Tl3O14 | 15.315 | 8 | −367.34995 |  | 0.7893 |
| VASP | r2scan+rvv10 | 600 | V5Tl3O14 | 14.721 | 4 | −367.53461 | 0.025 | 0.0204 |
| VASP | r2scan+rvv10 | 600 | V5Tl3O14 | 14.721 | 16 | −367.53410 | −0.063 | 0.0209 |
| VASP | r2scan+rvv10 (spin) | 500 | V4Ag2O11 | 11.955 | 12 | −200.69829 |  | 0.8824 |
| VASP | r2scan+rvv10 | 600 | V4Ag2O11 | 11.699 | 12 | −200.87329 | −0.044 | 0.0065 |
| VASP | r2scan+rvv10 | 600 | V4Ag2O11 | 11.699 | 51 | −200.87361 | −0.086 | 0.0062 |
| VASP | r2scan+rvv10 (spin) | 500 | V4Ag2O11 | 11.699 | 17 | −200.75972 |  | 0.0136 |
| VASP | r2scan+rvv10 | 500 | V4Ag2O11 | 11.699 | 17 | −200.75972 |  | 0.0140 |
| VASP | r2scan+rvv10 | 600 | V4Ag2O11 | 11.699 | 39 | −200.87349 | −0.094 | 0.0065 |
| VASP | r2scan+rvv10 (spin) | 500 | V6Tl2O16 | 13.567 | 9 | −349.12709 |  | 0.8742 |
| VASP | r2scan+rvv10 | 600 | V6Tl2O16 | 13.100 | 6 | −349.34613 | −0.027 | 0.0093 |
| VASP | r2scan+rvv10 | 600 | V6Tl2O16 | 13.100 | 24 | −349.34712 | −0.021 | 0.0061 |
| VASP | r2scan+rvv10 (spin) | 500 | K2V4Ag2O12 | 14.978 | 9 | −230.82541 |  | 0.5383 |
| VASP | r2scan+rvv10 | 600 | K2V4Ag2O12 | 14.632 | 6 | −231.00873 | −0.020 | 0.0305 |
| VASP | r2scan+rvv10 | 600 | K2V4Ag2O12 | 14.632 | 24 | −231.00840 | −0.026 | 0.0310 |
| VASP | r2scan+rvv10 (spin) | 500 | V4Tl2Ag2O12 | 15.584 | 8 | −315.20590 |  | 0.5841 |
| VASP | r2scan+rvv10 | 600 | V4Tl2Ag2O12 | 15.093 | 6 | −315.42587 | 0.046 | 0.0218 |
| VASP | r2scan+rvv10 | 600 | V4Tl2Ag2O12 | 15.093 | 24 | −315.42715 | 0.036 | 0.0207 |
| VASP | r2scan+rvv10 (spin) | 500 | Ag1Au7 | 17.760 | 8 | −364.59059 |  | 0.0000 |
| VASP | r2scan+rvv10 | 600 | Ag1Au7 | 17.318 | 8 | −364.68703 | −0.033 | 0.0000 |
| VASP | r2scan+rvv10 (spin) | 500 | Ag1Au7 | 17.318 | 16 | −364.86104 |  | 0.0000 |
| VASP | r2scan+rvv10 | 500 | Ag1Au7 | 17.318 | 16 | −364.86104 |  | 0.0000 |
| VASP | r2scan+rvv10 | 600 | Ag1Au7 | 17.318 | 20 | −364.96499 | −0.861 | 0.0000 |
| VASP | r2scan+rvv10 (spin) | 500 | Tl16O24 | 14.914 | 3 | −1013.53063 |  | 0.0730 |
| VASP | r2scan+rvv10 | 600 | Tl16O24 | 14.783 | 4 | −1013.46541 | 0.061 | 0.0037 |
| VASP | r2scan+rvv10 | 600 | Tl16O24 | 14.783 | 11 | −1013.44477 | 0.025 | 0.0058 |
| VASP | r2scan+rvv10 (spin) | 500 | V6Ag2O16 | 12.396 | 8 | −278.84532 |  | 0.8063 |
| VASP | r2scan+rvv10 | 600 | V6Ag2O16 | 12.107 | 8 | −279.06996 | 0.001 | 0.0063 |
| VASP | r2scan+rvv10 | 600 | V6Ag2O16 | 12.107 | 36 | −279.07089 | −0.020 | 0.0052 |
| VASP | r2scan+rvv10 (spin) | 500 | V6Ag2O16 | 12.107 | 18 | −278.92003 |  | 0.0214 |
| VASP | r2scan+rvv10 | 500 | V6Ag2O16 | 12.107 | 18 | −278.92004 |  | 0.0209 |
| VASP | r2scan+rvv10 | 600 | V6Ag2O16 | 12.107 | 28 | −279.07045 | −0.017 | 0.0051 |
| VASP | r2scan+rvv10 (spin) | 500 | K4V4O12 | 15.663 | 8 | −216.45927 |  | 0.6091 |
| VASP | r2scan+rvv10 | 600 | K4V4O12 | 15.178 | 6 | −216.59902 | −0.028 | 0.0071 |
| VASP | r2scan+rvv10 | 600 | K4V4O12 | 15.178 | 22 | −216.59819 | −0.029 | 0.0096 |
| VASP | r2scan+rvv10 (spin) | 500 | V4Tl4O12 | 16.595 | 8 | −385.21384 |  | 0.5743 |
| VASP | r2scan+rvv10 | 600 | V4Tl4O12 | 16.146 | 6 | −385.35069 | −0.084 | 0.0252 |
| VASP | r2scan+rvv10 | 600 | V4Tl4O12 | 16.146 | 22 | −385.35128 | −0.109 | 0.0247 |
